# Powder patterns and thermal motion: Mn2Si3S9O, polymorph F2

DFT here is VASP in r²SCAN+rVV10.

The nominal charges in Mn2Si3S9O are Mn +4, Si +4, S -2 and O -2.

Conventional cell of polymorph F2 at 300 K, from DFT's static cell and the learned potential's expansion by zero-point and thermal motion together
Polymorph F2's values are those of ordering F2-1 (P1, 30 atoms) alone. It stands for 100% of the weight at 300 K, which is its own and that of any other orderings that weren't calculated and are assigned to it. It is periodic, so disorder among the sites isn't included.
| Space group | a (Å) | b | c | α (°) | β | γ |
| --- | --- | --- | --- | --- | --- | --- |
| P1 | 6.996 | 9.351 | 11.280 | 77.6 | 87.4 | 71.9 |

Its highest X-ray peaks from 2θ = 3.1° to 70°, simulated for a wavelength of 1.5406 Å and lines 0.12° wide, each given by the reflection that adds the most at its top, and how far the learned potential's own cell would shift that
| h k l | d (Å) | 2θ (°) | Peak's height (highest = 100) | Shift in 2θ (°) |
| --- | --- | --- | --- | --- |
| 0 1 1 | 7.655 | 11.55 | 86 | 0.01 |
| 1 1 0 | 6.299 | 14.05 | 100 | −0.05 |
| 1 1 2 | 4.445 | 19.96 | 73 | 0.02 |
| 0 1 3 | 3.672 | 24.22 | 82 | 0.02 |
| 2 0 0 | 3.324 | 26.80 | 59 | 0.02 |
| 0 3 −1 | 2.665 | 33.60 | 64 | −0.01 |

Mean square displacements in F2 at 300 K, in the learned potential (Å²)
| O | Si | S | Mn |
| --- | --- | --- | --- |
| 0.0241 | 0.0134 | 0.0195 | 0.0183 |

Limits and warnings
Texture, absorption, anomalous scattering and diffuse scattering are left out.
Each ordering is periodic, so lines that come only from its order would be weaker, broader or absent in a disordered sample.
The neutron pattern is the nuclei's alone, with no magnetic lines.
For Mn in F2 42% of the rms force isn't harmonic at 600 K, so that element's motion is rough from there.
No separate long-range electric term is added to the phonons, so the splitting of longitudinal from transverse optical modes is missing at Γ and rough near it.
Fluorescence from Mn would raise the background at this wavelength (copper Kα₁).
